# Phonons of BaGa4 in DFT: Ba3Ta4Ga13

Calculated with VASP (r²SCAN+rVV10) and phonopy.

## The displacements

| Run | Atom | Displacement (Å) | Energy above the undisplaced cell (meV) | Restoring force over displacement (eV/Å²) | Electronic steps |
| --- | --- | --- | --- | --- | --- |
| 1 | Ga 1 | −0.0124 0.0124 −0.0097 | 0.61 | 5.101 | 38 |
| 2 | Ga 10 | −0.0124 0.0124 −0.0097 | 0.74 | 4.558 | 38 |
| 3 | Ba 37 | −0.0124 0.0124 −0.0097 | 0.92 | 4.867 | 27 |
| 4 | Ga 1 | 0.0124 −0.0124 0.0097 | 1.35 | 5.486 | 27 |
| 5 | Ga 10 | 0.0124 −0.0124 0.0097 | 0.74 | 4.532 | 31 |
| 6 | Ba 37 | 0.0124 −0.0124 0.0097 | 0.86 | 4.863 | 32 |

## The run that the report quotes

```
DAV:  21    -0.665008215669E+03    0.57559E-03   -0.29270E-04  8752   0.528E-02    0.747E-01
DAV:  22    -0.665008753069E+03   -0.53740E-03   -0.11434E-04  7672   0.554E-02    0.212E-01
DAV:  23    -0.665008784335E+03   -0.31266E-04   -0.35928E-05  7840   0.302E-02    0.132E-01
DAV:  24    -0.665008960016E+03   -0.17568E-03   -0.31328E-05  6288   0.186E-02    0.792E-02
DAV:  25    -0.665008856953E+03    0.10306E-03   -0.49381E-06  5096   0.119E-02    0.656E-03
DAV:  26    -0.665008830594E+03    0.26359E-04   -0.83719E-07  3528   0.442E-03    0.129E-02
DAV:  27    -0.665008829677E+03    0.91681E-06   -0.60139E-07  3472   0.602E-03
   1 F= -.66500883E+03 E0= -.66496452E+03  d E =-.886193E-01
```

```
  FREE ENERGIE OF THE ION-ELECTRON SYSTEM (eV)
  ---------------------------------------------------
  free  energy   TOTEN  =      -665.00882968 eV

  energy  without entropy=     -664.92021037  energy(sigma->0) =     -664.96452002
 POSITION                                       TOTAL-FORCE (eV/Angst)
 -----------------------------------------------------------------------------------
     -6.80371      6.80371      1.30969        -0.061701      0.061701     -0.099296
     -4.54406     -0.00000      6.63687         0.005191     -0.001160     -0.030154
     -9.08812      0.00000      6.63687         0.004487     -0.001176     -0.029030
     -6.81609     -2.27203     11.97374         0.001160     -0.005191     -0.030154
     -4.54406      4.54406      6.63687         0.001991     -0.001991     -0.029828
     -2.27203     -2.27203     11.97374         0.001907     -0.002342     -0.029402
     -6.81609      2.27203      1.30000         0.001176     -0.004487     -0.029030
     -4.54406     -4.54406      6.63687         0.002342     -0.001907     -0.029402
     -2.27203      2.27203      1.30000         0.001557     -0.001557     -0.028931
     -2.27203     -0.00000      8.00530         0.009208      0.002472     -0.001628
     -6.81609      0.00000      8.00530        -0.000397      0.000868      0.000591
    -11.36015     -0.00000      8.00530         0.030872      0.002679      0.018525
     -9.08812     -2.27203      2.66844        -0.000049      0.001012      0.000787
     -6.81609      4.54406     -2.66844         0.001018      0.000450     -0.000660
     -4.54406     -2.27203      2.66844         0.001263      0.000714      0.000092
     -9.08812      2.27203      2.66843         0.000560      0.000581      0.000634
     -6.81609     -4.54406      8.00530         0.001037     -0.000200      0.001541
     -4.54406      2.27203      2.66843         0.000615      0.000881     -0.000063
     -6.81609     -4.54406     13.34217        -0.002472     -0.009208     -0.001628
     -4.54406      2.27203      8.00530        -0.001012      0.000049      0.000787
     -9.08812      2.27203      8.00530        -0.000581     -0.000560      0.000634
     -6.81609      0.00000      2.66844        -0.000868      0.000397      0.000591
    -11.36015     -0.00000      2.66843        -0.000450     -0.001018     -0.000660
     -2.27203     -0.00000      2.66844         0.000200     -0.001037      0.001541
     -6.81609      4.54406      2.66844        -0.002679     -0.030872      0.018525
     -4.54406     -2.27203      8.00531        -0.000714     -0.001263      0.000092
     -9.08812     -2.27203      8.00531        -0.000881     -0.000615     -0.000063
     -2.27203      2.27203     -1.30000        -0.001738      0.001738      0.029481
     -6.81609      2.27203     -1.30000        -0.001295      0.001473      0.029596
     -4.54406     -4.54406      4.03687        -0.000984      0.002005      0.030730
     -9.08812      0.00000      4.03687        -0.001473      0.001295      0.029596
      0.00000      0.00000      4.03687         0.002576     -0.002576      0.053780
     -4.54406     -0.00000      4.03687        -0.001507      0.001304      0.029710
     -2.27203     -2.27203      9.37374        -0.002005      0.000984      0.030730
     -6.81609     -2.27203      9.37374        -0.001304      0.001507      0.029710
     -4.54406      4.54406      4.03687        -0.000694      0.000694      0.032014
      0.00000      0.00000      0.00000        -0.000481      0.000481     -0.000132
     -4.54406     -0.00000     -0.00000        -0.000867     -0.000380      0.000240
     -9.08812      0.00000     -0.00000        -0.001631     -0.000348     -0.000996
     -6.81609     -2.27203      5.33687         0.000380      0.000867      0.000240
     -4.54406      4.54406      0.00000         0.006175     -0.006175     -0.005375
     -2.27203     -2.27203      5.33687         0.003052      0.002931      0.000567
     -6.81609      2.27203      5.33687         0.000348      0.001631     -0.000996
     -4.54406     -4.54406     10.67374        -0.002931     -0.003052      0.000567
     -2.27203      2.27203      5.33687         0.011599     -0.011599      0.006125
 -----------------------------------------------------------------------------------
    total drift:                               -0.001961      0.002031     -0.004182
```

## Frequencies at the wave vectors that the supercell holds, in THz

(0.333, 0.000, 0.333): 1.71 2.13 2.36 2.45 2.69 3.09 3.13 3.80 3.94 4.41 4.96 5.08 5.14 5.32 6.14

(−0.333, 0.333, 0.000): 2.02 2.14 2.56 2.71 3.04 3.18 3.27 3.39 3.74 4.54 4.83 5.06 5.24 5.47 6.11
